# Self-consistent phonons for S1: KAsPo3

Its self-consistent runs, the preliminary ones and those for corrections included. Energies and band edges depend on the cutoff and k-points, and different programs and functionals share no zero. More runs aren't shown, and the results use them
| Program | Functional | Cutoff (eV) | Cell | Å³/atom | k-points | Energy (eV) | Pressure (GPa) | Largest force (eV/Å) |
| --- | --- | --- | --- | --- | --- | --- | --- | --- |
| Our DFT code | r2scan+rvv10 | 500 | K2As2Po6 | 37.181 | 18 | −114224.64973 | −0.013 | 0.1448 |
| Our DFT code | r2scan+rvv10 | 500 | K8As8Po24 | 38.283 | 16 | −456895.58405 | −0.450 | 1.5548 |
| Our DFT code | r2scan+rvv10 | 500 | K8As8Po24 | 38.283 | 16 | −456896.34906 | −0.607 | 1.1585 |
| Our DFT code | r2scan+rvv10 | 500 | K8As8Po24 | 38.283 | 16 | −456895.84589 | −0.355 | 2.2083 |
| Our DFT code | r2scan+rvv10 | 500 | K8As8Po24 | 38.283 | 16 | −456896.29202 | 0.264 | 1.6696 |
| Our DFT code | r2scan+rvv10 | 500 | K8As8Po24 | 38.283 | 16 | −456895.98826 | −0.269 | 2.8369 |
| Our DFT code | r2scan+rvv10 | 500 | K8As8Po24 | 38.283 | 16 | −456895.93791 | −0.097 | 1.3510 |
| Our DFT code | r2scan+rvv10 | 500 | K8As8Po24 | 38.283 | 16 | −456896.06217 | 0.166 | 1.3474 |
| Our DFT code | r2scan+rvv10 | 500 | K8As8Po24 | 38.283 | 16 | −456895.89072 | 0.440 | 2.5965 |
| Our DFT code | r2scan+rvv10 | 500 | K8As8Po24 | 38.283 | 16 | −456895.89925 | −0.247 | 2.3826 |
| Our DFT code | r2scan+rvv10 | 500 | K8As8Po24 | 38.283 | 16 | −456896.34938 | −0.316 | 1.1442 |
| Our DFT code | r2scan+rvv10 | 500 | K8As8Po24 | 38.283 | 16 | −456896.25165 | 0.219 | 1.6335 |
| Our DFT code | r2scan+rvv10 | 500 | K8As8Po24 | 38.283 | 16 | −456896.65303 | −0.219 | 2.1485 |
| Our DFT code | r2scan+rvv10 | 500 | K8As8Po24 | 38.283 | 16 | −456896.11492 | −0.207 | 1.3543 |
| Our DFT code | r2scan+rvv10 | 500 | K8As8Po24 | 38.283 | 16 | −456895.66265 | 0.367 | 1.9988 |
